# Searches of neighbouring compositions: K12Mg4Zn3Sn5F36

DFT here is VASP in r²SCAN+rVV10. “The potential” is a learned interatomic potential.

K2MgZnF6, as DFT relaxed it:
R-3m; a 5.645, b 5.645, c 27.677, α 90.0, β 90.0, γ 120.0
K 6c 0.333 0.667 0.918
K 3a 0.000 0.000 0.000
K 3b 0.667 0.333 0.833
Mg 6c 0.333 0.667 0.793
Zn 6c 0.667 0.333 0.710
F 18h 0.497 0.995 0.751
F 9e 0.500 0.500 0.000
F 9d 0.667 0.833 0.833
K has 12 F at 2.80–2.84 Å; Mg has 6 F at 1.97–1.98 Å; Zn has 6 F at 2.02 Å.

The relaxation of K2MgZnF6 on the coarser k-mesh, printed by the script:
step   energy/eV  volume/Å³  force/(eV/Å)  pressure/GPa  cycles
   1  -156.41569    254.742        0.0699        -0.031      11
   2  -156.41696    254.582        0.0038        -0.003      16

VASP's OSZICAR for K2MgZnF6, on the final 5×5×3 k-mesh:
       N       E                     dE             d eps       ncg     rms          rms(c)
DAV:   1    -0.156443086955E+03   -0.15644E+03   -0.33279E+00  7696   0.200E+01    0.148E+00
DAV:   2    -0.156417058329E+03    0.26029E-01   -0.27845E-01  7136   0.182E+01    0.741E-01
DAV:   3    -0.156418005052E+03   -0.94672E-03   -0.38710E-02  8032   0.171E+00    0.394E-01
DAV:   4    -0.156417165834E+03    0.83922E-03   -0.39840E-03  8872   0.140E+00    0.110E-01
DAV:   5    -0.156417023481E+03    0.14235E-03   -0.10619E-03  8136   0.829E-01    0.655E-02
DAV:   6    -0.156417018365E+03    0.51158E-05   -0.10810E-04  8728   0.978E-02    0.356E-02
DAV:   7    -0.156416955769E+03    0.62596E-04   -0.15539E-05  5024   0.146E-01    0.994E-03
DAV:   8    -0.156416958689E+03   -0.29206E-05   -0.13883E-05  4896   0.632E-02
   1 F= -.15641696E+03 E0= -.15641696E+03  d E =-.550076E-14

K2ZnSnF6, as DFT relaxed it:
C2/m; a 24.886, b 4.228, c 5.730, α 90.0, β 102.2, γ 90.0
K 4i 0.172 0.000 0.448
K 4i 0.445 0.500 0.201
Zn 4i 0.442 0.000 0.698
Sn 4i 0.189 0.500 0.954
F 4i 0.279 0.000 0.678
F 4i 0.385 0.000 0.399
F 4i 0.337 0.500 0.033
F 4i 0.385 0.000 0.909
F 2b 0.000 0.500 0.000
F 2d 0.000 0.500 0.500
F 4i 0.442 0.500 0.701
K has 10 or 12 F at 2.62–3.07 Å; Zn has 6 F at 1.98–2.11 Å; Sn has 5 F at 2.09–2.44 Å.

The relaxation of K2ZnSnF6 on the coarser k-mesh, printed by the script:
step   energy/eV  volume/Å³  force/(eV/Å)  pressure/GPa  cycles
   1  -187.58223     297.02        0.4158         0.302      14
   2  -187.57971    291.118        0.4169         1.211      14
   3  -187.60214    294.488        0.0578        -0.002      14
   4  -187.60331    294.644        0.0078         0.015      23

VASP's OSZICAR for K2ZnSnF6, on the final 6×4×2 k-mesh:
       N       E                     dE             d eps       ncg     rms          rms(c)
DAV:   1    -0.187634582666E+03   -0.18763E+03   -0.47332E+00 10840   0.270E+01    0.189E+00
DAV:   2    -0.187609209279E+03    0.25373E-01   -0.59870E-01 10704   0.194E+01    0.103E+00
DAV:   3    -0.187610393100E+03   -0.11838E-02   -0.12975E-01 11192   0.457E+00    0.652E-01
DAV:   4    -0.187605347079E+03    0.50460E-02   -0.23144E-02 11152   0.371E+00    0.241E-01
DAV:   5    -0.187602819584E+03    0.25275E-02   -0.13194E-02 11200   0.158E+00    0.118E-01
DAV:   6    -0.187602825466E+03   -0.58819E-05   -0.36957E-03 10904   0.585E-01    0.735E-02
DAV:   7    -0.187602301256E+03    0.52421E-03   -0.57515E-04 11144   0.750E-01    0.298E-02
DAV:   8    -0.187602005107E+03    0.29615E-03   -0.56601E-04 10200   0.556E-01    0.256E-02
DAV:   9    -0.187602125681E+03   -0.12057E-03   -0.51325E-04 10584   0.207E-01    0.138E-02
DAV:  10    -0.187602126683E+03   -0.10020E-05   -0.44065E-05  8024   0.919E-02
   1 F= -.18760213E+03 E0= -.18760213E+03  d E =-.891594E-26

K2MgSnF6, as DFT relaxed it:
P-1; a 5.581, b 7.296, c 7.483, α 80.6, β 86.8, γ 88.6
K 2i 0.255 0.176 0.914
K 2i 0.242 0.881 0.409
Mg 2i 0.748 0.328 0.114
Sn 2i 0.740 0.608 0.657
F 2i 0.274 0.182 0.567
F 2i 0.342 0.552 0.660
F 1c 0.000 0.500 0.000
F 2i 0.008 0.814 0.740
F 2i 0.234 0.825 0.074
F 2i 0.467 0.180 0.230
F 1e 0.500 0.500 0.000
K has 8 F at 2.59–2.94 Å; Mg has 6 F at 1.93–2.06 Å; Sn has 4 F at 2.08–2.33 Å.

The relaxation of K2MgSnF6 on the coarser k-mesh, printed by the script:
step   energy/eV  volume/Å³  force/(eV/Å)  pressure/GPa  cycles
   1  -185.84014    303.396        0.4224         0.158      11
   2  -185.84127    297.365        0.4309         0.957      11
   3  -185.86122    299.952        0.0451         0.028      12
   4   -185.8616    300.062        0.0093         -0.04      11

VASP's OSZICAR for K2MgSnF6, on the final 4×3×3 k-mesh:
       N       E                     dE             d eps       ncg     rms          rms(c)
DAV:   1    -0.185852656053E+03   -0.18585E+03   -0.36143E+00  7152   0.234E+01    0.139E+00
DAV:   2    -0.185857668612E+03   -0.50126E-02   -0.28034E-01  7760   0.506E+00    0.107E+00
DAV:   3    -0.185859875320E+03   -0.22067E-02   -0.44145E-02  7880   0.209E+00    0.677E-01
DAV:   4    -0.185861542358E+03   -0.16670E-02   -0.72368E-03  7904   0.102E+00    0.286E-01
DAV:   5    -0.185861435921E+03    0.10644E-03   -0.38410E-03  7480   0.381E-01    0.129E-01
DAV:   6    -0.185861531449E+03   -0.95528E-04   -0.96424E-04  7888   0.272E-01    0.807E-02
DAV:   7    -0.185861384259E+03    0.14719E-03   -0.21516E-04  6384   0.151E-01    0.306E-02
DAV:   8    -0.185861313832E+03    0.70427E-04   -0.12809E-04  6536   0.117E-01    0.109E-02
DAV:   9    -0.185861302996E+03    0.10836E-04   -0.92586E-06  3760   0.369E-02    0.657E-03
DAV:  10    -0.185861296301E+03    0.66955E-05   -0.24491E-06  3272   0.345E-02    0.202E-03
DAV:  11    -0.185861286298E+03    0.10002E-04   -0.18086E-06  3112   0.309E-02    0.126E-03
DAV:  12    -0.185861285686E+03    0.61256E-06   -0.15037E-06  3008   0.248E-02
   1 F= -.18586129E+03 E0= -.18586129E+03  d E =-.252168E-27

KZnF3, as DFT relaxed it:
Pm-3m; a 4.032, b 4.032, c 4.032, α 90.0, β 90.0, γ 90.0
K 1a 0.000 0.000 0.000
Zn 1b 0.500 0.500 0.500
F 3c 0.000 0.500 0.500
K has 12 F at 2.85 Å; Zn has 6 F at 2.02 Å.

The relaxation of KZnF3 on the coarser k-mesh, printed by the script:
step  energy/eV  volume/Å³  force/(eV/Å)  pressure/GPa  cycles
   1  -39.42423     66.034             0        -0.708       8
   2  -39.42586     65.527             0        -0.048      12

VASP's OSZICAR for KZnF3, on the final 6×6×6 k-mesh:
       N       E                     dE             d eps       ncg     rms          rms(c)
DAV:   1    -0.394516790281E+02   -0.39452E+02   -0.63454E-01  2720   0.157E+01    0.131E+00
DAV:   2    -0.394265230730E+02    0.25156E-01   -0.10884E-01  3008   0.100E+01    0.526E-01
DAV:   3    -0.394264752244E+02    0.47849E-04   -0.34799E-03  3008   0.572E-01    0.197E-01
DAV:   4    -0.394261666797E+02    0.30854E-03   -0.12175E-04  3120   0.239E-01    0.829E-02
DAV:   5    -0.394259177452E+02    0.24893E-03   -0.46549E-05  2912   0.602E-02    0.332E-02
DAV:   6    -0.394258857866E+02    0.31959E-04   -0.16978E-06  2288   0.403E-02    0.101E-02
DAV:   7    -0.394258800665E+02    0.57200E-05   -0.79284E-07  2048   0.243E-02    0.231E-03
DAV:   8    -0.394258808728E+02   -0.80626E-06   -0.36619E-07  1712   0.983E-03
   1 F= -.39425881E+02 E0= -.39425881E+02  d E =-.277088E-17

K2SnF6, as DFT relaxed it:
P-3m1; a 5.804, b 5.804, c 4.546, α 90.0, β 90.0, γ 120.0
K 2d 0.667 0.333 0.296
Sn 1a 0.000 0.000 0.000
F 6i 0.165 0.835 0.235
K has 12 F at 2.72–2.95 Å; Sn has 6 F at 1.97 Å.

The relaxation of K2SnF6 on the coarser k-mesh, printed by the script:
step  energy/eV  volume/Å³  force/(eV/Å)  pressure/GPa  cycles
   1  -84.72426    136.866        0.0187        -1.027      11
   2  -84.73582    134.146        0.0143        -0.374      12
   3   -84.7373    132.596        0.0014         0.055      11

VASP's OSZICAR for K2SnF6, on the final 5×5×5 k-mesh:
       N       E                     dE             d eps       ncg     rms          rms(c)
DAV:   1    -0.847441946861E+02   -0.84744E+02   -0.17058E+00  3392   0.235E+01    0.177E+00
DAV:   2    -0.847386160107E+02    0.55787E-02   -0.83360E-02  4016   0.290E+00    0.133E+00
DAV:   3    -0.847371479790E+02    0.14680E-02   -0.15536E-02  4560   0.256E+00    0.306E-01
DAV:   4    -0.847372124863E+02   -0.64507E-04   -0.15999E-03  3968   0.567E-01    0.246E-01
DAV:   5    -0.847372876008E+02   -0.75115E-04   -0.17845E-04  4320   0.162E-01    0.572E-02
DAV:   6    -0.847372576117E+02    0.29989E-04   -0.24331E-05  3808   0.130E-01    0.336E-02
DAV:   7    -0.847372611457E+02   -0.35340E-05   -0.10084E-06  2432   0.118E-02    0.579E-03
DAV:   8    -0.847372596541E+02    0.14915E-05   -0.34174E-07  2112   0.999E-03
   1 F= -.84737260E+02 E0= -.84737260E+02  d E =-.124881E-27

Sn, as DFT relaxed it:
Fd-3m (origin choice 1); a 6.544, b 6.544, c 6.544, α 90.0, β 90.0, γ 90.0
Sn 8a 0.500 0.000 0.500
Sn has 4 neighbours at 2.83 Å.

The relaxation of Sn on the coarser k-mesh, printed by the script:
step  energy/eV  volume/Å³  force/(eV/Å)  pressure/GPa  cycles
   1  -48.57804     71.139             0        -0.654      14
   2  -48.58011     69.725             0         0.218      12
   3  -48.58028     70.062             0         0.001      14

VASP's OSZICAR for Sn, on the final 9×9×9 k-mesh:
       N       E                     dE             d eps       ncg     rms          rms(c)
DAV:   1    -0.485970211314E+02   -0.48597E+02   -0.60300E-01  2976   0.164E+01    0.584E-01
DAV:   2    -0.486042666966E+02   -0.72456E-02   -0.38818E-02  3168   0.290E+00    0.401E-01
DAV:   3    -0.486097991851E+02   -0.55325E-02   -0.14732E-02  2928   0.149E+00    0.181E-01
DAV:   4    -0.486102419720E+02   -0.44279E-03   -0.28128E-03  2960   0.611E-01    0.309E-02
DAV:   5    -0.486102638534E+02   -0.21881E-04   -0.28416E-04  3456   0.176E-01    0.381E-02
DAV:   6    -0.486102612181E+02    0.26353E-05   -0.11530E-06  2976   0.160E-02    0.360E-02
DAV:   7    -0.486102214446E+02    0.39773E-04   -0.11948E-05  2960   0.109E-01    0.552E-03
DAV:   8    -0.486102307682E+02   -0.93236E-05   -0.28069E-06  3120   0.652E-02    0.463E-03
DAV:   9    -0.486102284939E+02    0.22743E-05   -0.89901E-08  2064   0.985E-03    0.262E-03
DAV:  10    -0.486102291471E+02   -0.65319E-06   -0.61877E-08  1952   0.871E-03    0.159E-03
DAV:  11    -0.486102281164E+02    0.10307E-05   -0.21577E-08  1872   0.566E-03    0.164E-04
DAV:  12    -0.486102280390E+02    0.77396E-07   -0.12748E-08  1824   0.137E-03
   1 F= -.48610228E+02 E0= -.48609965E+02  d E =-.526830E-03

The lowest states of the two searches for K2ZnSnF6, in the potential:
group  atoms  Å³/atom  meV/atom
C2/m      20    14.85       0.0
Cm        20    14.90       4.1
C2/m      20    15.03       7.0
P-1       20    15.48       7.6
P-1       20    15.48       7.6
P1        20    15.27      10.6
P1        20    15.27      10.6
P-1       20    14.98      12.0
P21       20    15.58      12.3
P21       20    15.58      12.3
P-1       20    18.29      21.0
P21       20    18.16      21.2

The lowest of them:
C2/m; a 24.925, b 4.232, c 5.758, α 90.0, β 102.0, γ 90.0
K 4i 0.172 0.000 0.453
K 4i 0.445 0.500 0.201
Zn 4i 0.442 0.000 0.699
Sn 4i 0.188 0.500 0.957
F 4i 0.280 0.000 0.681
F 4i 0.385 0.000 0.406
F 4i 0.336 0.500 0.024
F 4i 0.386 0.000 0.913
F 2b 0.000 0.500 0.000
F 2d 0.000 0.500 0.500
F 4i 0.442 0.500 0.703
K has 10 or 12 F at 2.62–3.12 Å; Zn has 6 F at 1.97–2.12 Å; Sn has 5 F at 2.07–2.48 Å.

The lowest states of the two searches for K2MgSnF6, in the potential:
group  atoms  Å³/atom  meV/atom
P-1       20    15.17       0.0
P1        20    14.93       1.6
P1        20    16.46       4.0
P1        20    16.46       4.0
P1        20    16.32       4.0
P21       20    15.24       4.2
P-1       20    15.88       8.2
P1        40    16.75       8.4
P1        40    16.31       8.8
P1        20    16.23      10.8
P1        20    16.14      10.9
P-1       20    16.32      11.5

The lowest of them:
P-1; a 5.596, b 7.357, c 7.491, α 80.2, β 86.9, γ 88.9
K 2i 0.253 0.177 0.915
K 2i 0.241 0.883 0.407
Mg 2i 0.749 0.328 0.114
Sn 2i 0.735 0.611 0.656
F 2i 0.279 0.183 0.567
F 2i 0.344 0.556 0.659
F 1c 0.000 0.500 0.000
F 2i 0.010 0.812 0.737
F 2i 0.234 0.824 0.072
F 2i 0.463 0.183 0.229
F 1e 0.500 0.500 0.000
K has 8 F at 2.60–2.95 Å; Mg has 6 F at 1.93–2.07 Å; Sn has 4 F at 2.06–2.33 Å.

The lowest states of the two searches for K5MgZn2Sn2F15, in the potential:
group  atoms  Å³/atom  meV/atom
Cm        50    14.36       0.0
P1        50    14.36       0.0
Cm        25    14.37       0.8
P1        50    14.37       0.8
Cm        25    14.48       2.0
P-1       50    14.48       2.1
P1        50    14.94       8.3
P1        50    14.93       8.5
P1        50    14.94       8.5
P1        50    14.93       8.5
P1        50    14.97       8.7
P1        50    14.95      10.2

The lowest of them:
Cm; a 31.423, b 4.160, c 11.403, α 90.0, β 105.5, γ 90.0
K 2a 0.092 0.000 0.819
K 2a 0.184 0.000 0.164
K 2a 0.276 0.000 0.982
K 2a 0.368 0.000 0.300
K 2a 0.456 0.000 0.093
K 2a 0.093 0.000 0.318
K 2a 0.185 0.000 0.664
K 2a 0.276 0.000 0.482
K 2a 0.367 0.000 0.800
K 2a 0.457 0.000 0.594
Mg 2a 0.275 0.500 0.233
Mg 2a 0.184 0.500 0.413
Zn 2a 0.183 0.500 0.915
Zn 2a 0.368 0.500 0.052
Zn 2a 0.275 0.500 0.731
Zn 2a 0.368 0.500 0.549
Sn 2a 0.076 0.500 0.066
Sn 2a 0.477 0.500 0.358
Sn 2a 0.078 0.500 0.563
Sn 2a 0.477 0.500 0.858
F 2a 0.001 0.000 0.707
F 2a 0.320 0.500 0.893
F 2a 0.416 0.500 0.214
F 2a 0.138 0.500 0.756
F 2a 0.230 0.500 0.075
F 2a 0.413 0.500 0.961
F 2a 0.229 0.500 0.823
F 2a 0.322 0.500 0.146
F 2a 0.053 0.500 0.879
F 2a 0.137 0.500 0.012
F 2a 0.455 0.000 0.326
F 2a 0.275 0.000 0.232
F 2a 0.367 0.000 0.054
F 2a 0.097 0.000 0.059
F 2a 0.183 0.000 0.916
F 2a 0.001 0.000 0.206
F 2a 0.320 0.500 0.390
F 2a 0.417 0.500 0.713
F 2a 0.138 0.500 0.258
F 2a 0.229 0.500 0.570
F 2a 0.413 0.500 0.460
F 2a 0.230 0.500 0.323
F 2a 0.323 0.500 0.643
F 2a 0.053 0.500 0.377
F 2a 0.138 0.500 0.508
F 2a 0.454 0.000 0.826
F 2a 0.275 0.000 0.730
F 2a 0.368 0.000 0.551
F 2a 0.098 0.000 0.557
F 2a 0.184 0.000 0.414
K has 9 to 12 F at 2.60–3.08 Å; Mg has 6 F at 1.95–2.08 Å; Zn has 6 F at 1.97–2.08 Å; Sn has 4 F at 2.06–2.19 Å.

The lowest states of the two searches for K5Mg3Sn2F15, in the potential:
group  atoms  Å³/atom  meV/atom
P21       50    15.29       0.0
P1        50    15.30       0.5
P1        50    15.21       3.8
P1        50    15.49       4.3
P1        50    15.55       4.4
P1        50    15.52       4.5
P-1       50    15.20       5.8
P1        50    15.18       6.4
P1        50    15.30       7.4
P1        50    15.45       7.4
P1        50    15.48       7.4
P1        50    15.46       7.4

The lowest of them:
P1; a 5.580, b 5.582, c 24.557, α 90.0, β 87.6, γ 90.0
K 0.032 0.496 0.269
K 0.504 0.992 0.425
K 0.474 0.991 0.586
K 0.445 0.995 0.743
K 0.457 0.910 0.006
K 0.532 0.994 0.266
K 0.004 0.492 0.426
K 0.974 0.491 0.587
K 0.946 0.492 0.746
K 0.024 0.410 0.006
Mg 0.520 0.492 0.344
Mg 0.989 0.991 0.506
Mg 0.958 0.991 0.668
Mg 0.018 0.992 0.344
Mg 0.488 0.491 0.506
Mg 0.459 0.491 0.668
Sn 0.018 0.941 0.896
Sn 0.047 0.986 0.157
Sn 0.433 0.485 0.855
Sn 0.463 0.441 0.117
F 0.239 0.658 0.927
F 0.542 0.490 0.265
F 0.739 0.241 0.506
F 0.975 0.991 0.587
F 0.936 0.989 0.747
F 0.095 0.392 0.841
F 0.242 0.158 0.085
F 0.267 0.241 0.344
F 0.239 0.241 0.506
F 0.210 0.243 0.668
F 0.337 0.838 0.837
F 0.143 0.338 0.176
F 0.771 0.241 0.345
F 0.502 0.491 0.425
F 0.210 0.739 0.668
F 0.914 0.943 0.980
F 0.028 0.988 0.259
F 0.005 0.992 0.425
F 0.239 0.741 0.506
F 0.450 0.487 0.753
F 0.384 0.891 0.172
F 0.567 0.443 0.032
F 0.769 0.744 0.346
F 0.739 0.741 0.506
F 0.707 0.740 0.667
F 0.280 0.156 0.925
F 0.201 0.656 0.087
F 0.268 0.744 0.344
F 0.472 0.491 0.587
F 0.708 0.243 0.667
K has 8 to 12 F at 2.51–3.13 Å; Mg has 6 F at 1.93–2.08 Å; Sn has 3 or 4 F at 2.00–2.32 Å.

The lowest states of the two searches for K5Zn3Sn2F15, in the potential:
group  atoms  Å³/atom  meV/atom
P1        50    15.87       0.0
P1        50    16.01       0.0
P1        50    15.92       0.0
P1        50    15.69       0.0
P1        50    15.69       0.1
P1        50    15.71       0.3
P1        50    16.03      12.6
P1        50    16.10      12.6
P1        50    15.95      13.1
P1        25    16.00      13.3
P1        50    15.84      13.3
P1        50    15.98      13.3

The lowest of them:
P1; a 5.688, b 5.698, c 24.596, α 91.5, β 95.2, γ 90.0
K 0.956 0.963 0.818
K 0.893 0.946 0.659
K 0.602 0.606 0.396
K 0.087 0.005 0.138
K 0.020 0.982 0.981
K 0.456 0.463 0.818
K 0.397 0.443 0.660
K 0.113 0.080 0.397
K 0.584 0.499 0.140
K 0.520 0.483 0.981
Zn 0.053 0.492 0.065
Zn 0.988 0.473 0.899
Zn 0.924 0.454 0.734
Zn 0.553 0.993 0.064
Zn 0.488 0.973 0.899
Zn 0.423 0.954 0.734
Sn 0.157 0.619 0.521
Sn 0.089 0.608 0.286
Sn 0.656 0.110 0.501
Sn 0.623 0.009 0.251
F 0.019 0.487 0.982
F 0.957 0.462 0.817
F 0.890 0.444 0.652
F 0.316 0.865 0.317
F 0.082 0.490 0.144
F 0.305 0.744 0.064
F 0.238 0.723 0.899
F 0.174 0.704 0.736
F 0.925 0.371 0.479
F 0.824 0.823 0.321
F 0.801 0.745 0.064
F 0.738 0.723 0.899
F 0.674 0.704 0.736
F 0.911 0.825 0.474
F 0.962 0.921 0.231
F 0.521 0.978 0.981
F 0.455 0.965 0.817
F 0.392 0.945 0.653
F 0.619 0.112 0.419
F 0.579 0.015 0.151
F 0.800 0.239 0.062
F 0.739 0.223 0.900
F 0.674 0.204 0.736
F 0.368 0.838 0.477
F 0.528 0.676 0.233
F 0.305 0.241 0.061
F 0.238 0.223 0.900
F 0.174 0.204 0.735
F 0.385 0.384 0.482
F 0.130 0.510 0.368
K has 8 to 12 F at 2.51–3.19 Å; Zn has 6 F at 1.94–2.12 Å; Sn has 3 to 5 F at 2.00–2.34 Å.

The lowest states of the two searches for K6Mg3ZnSn2F18, in the potential:
group  atoms  Å³/atom  meV/atom
P1        60    15.19       0.0
P1        30    15.20       0.1
P1        30    14.85       0.8
P1        60    14.86       0.8
P1        30    14.85       1.1
P1        30    14.86       1.2
P1        30    14.86       1.3
Cc        60    14.91       1.7
P1        60    15.13       4.1
P1        60    15.11       4.7
P1        60    14.97       6.5
P1        60    15.04       8.0

The lowest of them:
P1; a 5.551, b 11.181, c 15.674, α 69.6, β 89.9, γ 89.7
K 0.000 0.637 0.230
K 0.983 0.357 0.773
K 0.980 0.485 0.509
K 0.484 0.604 0.777
K 0.481 0.736 0.507
K 0.982 0.018 0.965
K 0.001 0.137 0.231
K 0.982 0.857 0.773
K 0.979 0.985 0.509
K 0.483 0.104 0.776
K 0.480 0.235 0.509
K 0.984 0.519 0.963
Mg 0.481 0.421 0.647
Mg 0.483 0.549 0.374
Mg 0.982 0.668 0.647
Mg 0.480 0.916 0.647
Mg 0.482 0.054 0.374
Mg 0.982 0.302 0.375
Zn 0.984 0.802 0.375
Zn 0.982 0.168 0.648
Sn 0.539 0.768 0.004
Sn 0.571 0.425 0.192
Sn 0.540 0.269 0.004
Sn 0.568 0.926 0.194
F 0.858 0.284 0.939
F 0.729 0.298 0.642
F 0.723 0.417 0.384
F 0.511 0.585 0.238
F 0.478 0.350 0.780
F 0.476 0.492 0.509
F 0.744 0.819 0.096
F 0.732 0.544 0.646
F 0.740 0.672 0.368
F 0.492 0.468 0.951
F 0.231 0.544 0.647
F 0.241 0.683 0.362
F 0.921 0.386 0.240
F 0.983 0.605 0.783
F 0.986 0.729 0.512
F 0.755 0.569 0.095
F 0.234 0.297 0.642
F 0.218 0.432 0.374
F 0.859 0.785 0.940
F 0.732 0.795 0.642
F 0.719 0.921 0.381
F 0.509 0.090 0.237
F 0.478 0.847 0.781
F 0.476 0.991 0.509
F 0.753 0.320 0.095
F 0.728 0.041 0.646
F 0.742 0.174 0.370
F 0.488 0.966 0.950
F 0.234 0.041 0.647
F 0.236 0.186 0.363
F 0.923 0.890 0.236
F 0.983 0.103 0.786
F 0.988 0.229 0.508
F 0.746 0.071 0.094
F 0.231 0.794 0.642
F 0.221 0.936 0.373
K has 7 to 12 F at 2.54–3.18 Å; Mg has 6 F at 1.95–2.04 Å; Zn has 6 F at 1.99–2.08 Å; Sn has 3 or 4 F at 2.02–2.46 Å.

The lowest states of the two searches for K2MgZnF6, in the potential:
group  atoms  Å³/atom  meV/atom
R-3m      20    12.74       0.0
R-3m      20    12.74       0.0
Cmcm      20    12.73       0.1
P-3m1     30    12.74       0.2
P-3m1     30    12.74       0.2
P3m1      30    12.73       0.2
P3m1      30    12.73       0.2
P2/m      30    12.74       0.2
Pm        30    12.73       0.2
C2/m      30    12.74       0.2
Cm        30    12.74       0.3
Immm      30    12.74       0.3

The lowest of them:
R-3m; a 5.646, b 5.646, c 27.682, α 90.0, β 90.0, γ 120.0
K 6c 0.000 0.000 0.251
K 3a 0.000 0.000 0.000
K 3b 0.333 0.667 0.167
Mg 6c 0.000 0.000 0.126
Zn 6c 0.333 0.667 0.043
F 18h 0.164 0.329 0.085
F 9e 0.500 0.500 0.000
F 9d 0.333 0.167 0.167
K has 12 F at 2.81–2.84 Å; Mg has 6 F at 1.98 Å; Zn has 6 F at 2.01–2.02 Å.

The lowest states of the two searches for KSnF3, in the potential:
group    atoms  Å³/atom  meV/atom
P21/c       20    19.21       0.0
P21/c       20    19.21       0.0
Pmmn        10    19.16       1.3
Pmmn        10    19.16       1.3
Pnma        20    18.39      10.2
Pnma        20    18.37      10.2
P212121     20    18.00      10.9
P-1         20    18.82      12.0
P-1         20    18.64      14.5
P21/c       20    18.49      14.7
C2/m        10    19.61      15.5
C2/m        10    19.60      15.5

The lowest of them:
P21/c; a 7.673, b 5.875, c 8.524, α 90.0, β 90.3, γ 90.0
K 4e 0.378 0.274 0.875
Sn 4e 0.866 0.245 0.877
F 4e 0.673 0.014 0.893
F 4e 0.685 0.493 0.857
F 4e 0.204 0.698 0.874
K has 7 F at 2.62–2.83 Å; Sn has 4 F at 2.01–2.22 Å.
